# Phonons of LuTaSeBr12 in DFT: LuTa3SeBr22

Calculated with VASP (r²SCAN+rVV10) and phonopy.

## The displacements

| Run | Atom | Displacement (Å) | Energy above the undisplaced cell (meV) | Restoring force over displacement (eV/Å²) | Electronic steps |
| --- | --- | --- | --- | --- | --- |
| 1 | Se 1 | −0.0134 0.0148 0.0000 | 1.78 | 9.016 | 12 |
| 2 | Se 1 | −0.0000 −0.0022 −0.0199 | 2.06 | 9.936 | 13 |
| 3 | Se 1 | −0.0136 −0.0147 0.0000 | 2.10 | 10.853 | 11 |
| 4 | Br 3 | −0.0134 0.0148 0.0000 | 0.70 | 3.538 | 13 |
| 5 | Br 3 | −0.0000 −0.0022 −0.0199 | 0.44 | 2.092 | 13 |
| 6 | Br 3 | −0.0136 −0.0147 0.0000 | 2.67 | 13.715 | 11 |
| 7 | Br 5 | −0.0134 0.0148 0.0000 | 0.49 | 2.676 | 11 |
| 8 | Br 5 | −0.0000 −0.0022 −0.0199 | 0.99 | 5.705 | 13 |
| 9 | Br 5 | −0.0136 −0.0147 0.0000 | 1.04 | 5.274 | 13 |
| 10 | Br 7 | −0.0134 0.0148 0.0000 | 1.16 | 5.541 | 13 |
| 11 | Br 7 | −0.0000 −0.0022 −0.0199 | 0.38 | 2.017 | 11 |
| 12 | Br 7 | −0.0136 −0.0147 0.0000 | 0.69 | 4.457 | 11 |
| 13 | Br 9 | −0.0134 0.0148 0.0000 | 0.93 | 4.207 | 13 |
| 14 | Br 9 | −0.0000 −0.0022 −0.0199 | 1.21 | 5.379 | 13 |
| 15 | Br 9 | −0.0136 −0.0147 0.0000 | 0.53 | 2.029 | 13 |
| 16 | Br 11 | −0.0134 0.0148 0.0000 | 0.37 | 1.845 | 13 |
| 17 | Br 11 | −0.0000 −0.0022 −0.0199 | 1.53 | 8.064 | 13 |
| 18 | Br 11 | −0.0136 −0.0147 0.0000 | 0.60 | 3.008 | 13 |
| 19 | Br 13 | −0.0134 0.0148 0.0000 | 0.52 | 2.413 | 13 |
| 20 | Br 13 | −0.0000 −0.0022 −0.0199 | 2.35 | 11.506 | 13 |
| 21 | Br 13 | −0.0136 −0.0147 0.0000 | 0.82 | 3.894 | 13 |
| 22 | Br 15 | −0.0134 0.0148 0.0000 | 1.40 | 6.199 | 13 |
| 23 | Br 15 | −0.0000 −0.0022 −0.0199 | 0.77 | 3.945 | 13 |
| 24 | Br 15 | −0.0136 −0.0147 0.0000 | 0.42 | 1.724 | 13 |
| 25 | Br 17 | −0.0134 0.0148 0.0000 | 0.44 | 2.927 | 13 |
| 26 | Br 17 | −0.0000 −0.0022 −0.0199 | 1.01 | 5.374 | 13 |
| 27 | Br 17 | −0.0136 −0.0147 0.0000 | 1.53 | 6.896 | 13 |
| 28 | Br 19 | −0.0134 0.0148 0.0000 | 0.47 | 2.570 | 13 |
| 29 | Br 19 | −0.0000 −0.0022 −0.0199 | 0.43 | 2.037 | 13 |
| 30 | Br 19 | −0.0136 −0.0147 0.0000 | 1.66 | 7.853 | 13 |
| 31 | Br 21 | −0.0134 0.0148 0.0000 | 1.15 | 6.314 | 13 |
| 32 | Br 21 | −0.0000 −0.0022 −0.0199 | 0.51 | 2.397 | 13 |
| 33 | Br 21 | −0.0136 −0.0147 0.0000 | 0.56 | 3.196 | 13 |
| 34 | Br 23 | −0.0134 0.0148 0.0000 | 1.85 | 9.151 | 13 |
| 35 | Br 23 | −0.0000 −0.0022 −0.0199 | 0.71 | 3.949 | 13 |
| 36 | Br 23 | −0.0136 −0.0147 0.0000 | 0.49 | 2.640 | 13 |
| 37 | Br 25 | −0.0134 0.0148 0.0000 | 2.23 | 11.591 | 13 |
| 38 | Br 25 | −0.0000 −0.0022 −0.0199 | 0.57 | 2.658 | 13 |
| 39 | Br 25 | −0.0136 −0.0147 0.0000 | 0.46 | 2.192 | 13 |
| 40 | Lu 27 | −0.0134 0.0148 0.0000 | 2.03 | 9.642 | 13 |
| 41 | Lu 27 | −0.0000 −0.0022 −0.0199 | 1.73 | 8.485 | 13 |
| 42 | Lu 27 | −0.0136 −0.0147 0.0000 | 1.46 | 8.048 | 13 |
| 43 | Ta 29 | −0.0134 0.0148 0.0000 | 3.68 | 18.300 | 13 |
| 44 | Ta 29 | −0.0000 −0.0022 −0.0199 | 3.19 | 16.132 | 13 |
| 45 | Ta 29 | −0.0136 −0.0147 0.0000 | 3.20 | 15.719 | 11 |
| 46 | Se 1 | 0.0134 −0.0148 −0.0000 | 1.81 | 8.972 | 13 |
| 47 | Se 1 | 0.0000 0.0022 0.0199 | 1.97 | 10.263 | 13 |
| 48 | Se 1 | 0.0136 0.0147 −0.0000 | 2.16 | 10.491 | 13 |
| 49 | Br 3 | 0.0134 −0.0148 −0.0000 | 0.71 | 3.522 | 12 |
| 50 | Br 3 | 0.0000 0.0022 0.0199 | 0.40 | 2.100 | 11 |
| 51 | Br 3 | 0.0136 0.0147 −0.0000 | 2.61 | 12.716 | 13 |
| 52 | Br 5 | 0.0134 −0.0148 −0.0000 | 0.57 | 2.655 | 13 |
| 53 | Br 5 | 0.0000 0.0022 0.0199 | 1.35 | 6.007 | 13 |
| 54 | Br 5 | 0.0136 0.0147 −0.0000 | 1.11 | 5.516 | 13 |
| 55 | Br 7 | 0.0134 −0.0148 −0.0000 | 1.01 | 5.317 | 13 |
| 56 | Br 7 | 0.0000 0.0022 0.0199 | 0.42 | 2.016 | 13 |
| 57 | Br 7 | 0.0136 0.0147 −0.0000 | 1.15 | 4.709 | 11 |
| 58 | Br 9 | 0.0134 −0.0148 −0.0000 | 0.80 | 4.454 | 13 |
| 59 | Br 9 | 0.0000 0.0022 0.0199 | 0.90 | 5.173 | 13 |
| 60 | Br 9 | 0.0136 0.0147 −0.0000 | 0.28 | 2.027 | 13 |
| 61 | Br 11 | 0.0134 −0.0148 −0.0000 | 0.36 | 1.854 | 13 |
| 62 | Br 11 | 0.0000 0.0022 0.0199 | 1.58 | 7.522 | 13 |
| 63 | Br 11 | 0.0136 0.0147 −0.0000 | 0.58 | 2.963 | 13 |
| 64 | Br 13 | 0.0134 −0.0148 −0.0000 | 0.43 | 2.375 | 13 |
| 65 | Br 13 | 0.0000 0.0022 0.0199 | 2.42 | 12.342 | 13 |
| 66 | Br 13 | 0.0136 0.0147 −0.0000 | 0.74 | 3.881 | 13 |
| 67 | Br 15 | 0.0134 −0.0148 −0.0000 | 1.01 | 5.826 | 11 |
| 68 | Br 15 | 0.0000 0.0022 0.0199 | 0.82 | 4.043 | 13 |
| 69 | Br 15 | 0.0136 0.0147 −0.0000 | 0.27 | 1.728 | 12 |
| 70 | Br 17 | 0.0134 −0.0148 −0.0000 | 0.73 | 2.924 | 13 |
| 71 | Br 17 | 0.0000 0.0022 0.0199 | 1.06 | 5.022 | 13 |
| 72 | Br 17 | 0.0136 0.0147 −0.0000 | 1.17 | 6.611 | 12 |
| 73 | Br 19 | 0.0134 −0.0148 −0.0000 | 0.55 | 2.581 | 13 |
| 74 | Br 19 | 0.0000 0.0022 0.0199 | 0.39 | 2.088 | 13 |
| 75 | Br 19 | 0.0136 0.0147 −0.0000 | 1.60 | 8.493 | 13 |
| 76 | Br 21 | 0.0134 −0.0148 −0.0000 | 1.44 | 6.627 | 13 |
| 77 | Br 21 | 0.0000 0.0022 0.0199 | 0.45 | 2.404 | 11 |
| 78 | Br 21 | 0.0136 0.0147 −0.0000 | 0.69 | 3.056 | 13 |
| 79 | Br 23 | 0.0134 −0.0148 −0.0000 | 1.92 | 9.746 | 13 |
| 80 | Br 23 | 0.0000 0.0022 0.0199 | 0.86 | 3.927 | 13 |
| 81 | Br 23 | 0.0136 0.0147 −0.0000 | 0.55 | 2.604 | 11 |
| 82 | Br 25 | 0.0134 −0.0148 −0.0000 | 2.23 | 10.760 | 13 |
| 83 | Br 25 | 0.0000 0.0022 0.0199 | 0.48 | 2.656 | 13 |
| 84 | Br 25 | 0.0136 0.0147 −0.0000 | 0.42 | 2.230 | 11 |
| 85 | Lu 27 | 0.0134 −0.0148 −0.0000 | 1.92 | 10.050 | 13 |
| 86 | Lu 27 | 0.0000 0.0022 0.0199 | 1.64 | 8.181 | 13 |
| 87 | Lu 27 | 0.0136 0.0147 −0.0000 | 1.68 | 7.853 | 13 |
| 88 | Ta 29 | 0.0134 −0.0148 −0.0000 | 3.67 | 18.520 | 12 |
| 89 | Ta 29 | 0.0000 0.0022 0.0199 | 3.12 | 15.463 | 12 |
| 90 | Ta 29 | 0.0136 0.0147 −0.0000 | 3.26 | 16.639 | 13 |

## The run that the report quotes

```
DAV:   7    -0.548396690525E+03   -0.23329E-04   -0.27758E-04  3696   0.137E-01    0.355E-02
DAV:   8    -0.548396711411E+03   -0.20885E-04   -0.10207E-04  3568   0.752E-02    0.874E-03
DAV:   9    -0.548396718304E+03   -0.68929E-05   -0.20266E-05  3144   0.259E-02    0.539E-03
DAV:  10    -0.548396723903E+03   -0.55996E-05   -0.67379E-06  1720   0.225E-02    0.345E-03
DAV:  11    -0.548396725789E+03   -0.18859E-05   -0.27024E-06  1696   0.175E-02    0.336E-03
DAV:  12    -0.548396727146E+03   -0.13567E-05   -0.27435E-06  1776   0.630E-03    0.200E-03
DAV:  13    -0.548396727380E+03   -0.23450E-06   -0.70057E-07  1568   0.266E-03
   1 F= -.54839673E+03 E0= -.54839673E+03  d E =-.132630E-59
```

```
  FREE ENERGIE OF THE ION-ELECTRON SYSTEM (eV)
  ---------------------------------------------------
  free  energy   TOTEN  =      -548.39672738 eV

  energy  without entropy=     -548.39672738  energy(sigma->0) =     -548.39672738
 POSITION                                       TOTAL-FORCE (eV/Angst)
 -----------------------------------------------------------------------------------
     -3.31263     -1.01960     -7.11071        -0.001724      0.004988     -0.007691
     -9.93227     -1.00999     -7.10404         0.003332      0.003669     -0.009255
     -5.55835     -1.73834     -3.21941         0.007664      0.016871     -0.019619
     -5.50011      5.51976     -3.21608        -0.001677     -0.002058      0.001038
     -7.68473      1.06758     -1.82046         0.001314      0.000805     -0.001114
     -7.74296     -6.19052     -1.82379         0.002767      0.007556     -0.017597
     -7.75801      5.07452     -8.13318        -0.006677     -0.007217      0.000962
     -7.81625     -2.18358     -8.13651        -0.007461     -0.004529      0.000212
    -12.04616      0.47529     -6.54125         0.004332     -0.000617      0.005192
     -5.42652      0.46569     -6.54791         0.004306      0.001155      0.001813
     -2.32337     -0.64213     -4.97451         0.002846      0.001085      0.003308
     -8.94302     -0.63253     -4.96785         0.001714     -0.000601      0.001810
     -7.59798      2.98310     -4.85383         0.001884     -0.000559     -0.002110
     -7.65621     -4.27500     -4.85716        -0.078801     -0.032010     -0.184604
     -4.42012     -1.23476     -9.72121         0.001862      0.003840      0.005130
    -11.03976     -1.22516     -9.71454         0.005250     -0.003013      0.004524
     -5.63466     -3.66828     -0.18610        -0.021276     -0.016643     -0.027381
     -5.57643      3.58982     -0.18277        -0.003078      0.002590     -0.000726
     -4.34522     -3.09029     -6.53779         0.003102      0.000094     -0.001581
    -10.96486     -3.08068     -6.53112         0.000079     -0.000129      0.002448
     -8.79049      1.40811     -8.04887        -0.000174     -0.004294     -0.001199
     -2.17085      1.39851     -8.05554        -0.006284     -0.004366      0.003323
     -8.59804      4.48207     -1.75998        -0.001355     -0.001488     -0.003792
     -8.65628     -2.77603     -1.76331         0.061596     -0.033846     -0.042949
     -4.63560     -5.20128     -3.19205         0.021856     -0.013161     -0.013327
     -4.57736      2.05682     -3.18872        -0.000082      0.000950      0.001249
     -6.62582      0.16249     -9.05858         0.000166     -0.005019     -0.000573
     -6.68405     -7.09561     -9.06191         0.012747      0.027945     -0.019876
     -6.63556     -3.83588     -2.72800        -0.009529      0.054606      0.318368
     -6.57732      3.42439     -2.70479         0.001302      0.003396      0.004019
 -----------------------------------------------------------------------------------
    total drift:                                0.000641     -0.004258     -0.001013
```

## Frequencies at the wave vectors that the supercell holds, in THz

(0.500, 0.500, 0.000): 0.81 0.87 0.90 1.02 1.08 1.13 1.29 1.39 1.42 1.66 1.81 1.87 1.95 2.08 2.13 2.29 2.41 2.47 2.51 2.69 2.74 2.96 3.15 3.23 3.34 3.35 3.45 3.52 3.76 3.97 4.09 4.21 4.33 4.41 5.04 5.09 5.19 5.43 6.39 6.60 7.13 7.35 7.50 7.66 7.83

Further known sources of error: the phonons' missing dipole–dipole term.
